# Local structure and the atoms' vibrations: Si3Sn2Se9O, polymorph F1-6

The nominal charges in Si3Sn2Se9O are Si +4, Sn +4, Se -2 and O -2.

Local structure and the atoms' vibrations of polymorph F1-6: near contacts, from the learned potential's harmonic phonons
| Pair | Contacts in the primitive cell | Mean length (Å) | Static variance (Å²) | Thermal σ² at 20 K (Å²) | At 300 K | Range of lengths (Å) | Range of σ² at 300 K |
| --- | --- | --- | --- | --- | --- | --- | --- |
| Si–O | 6 | 1.634 | 0.0000 | 0.0019 | 0.0020 | 1.628 to 1.638 | 0.0019 to 0.0020 |
| Si–Se | 30 | 2.274 | 0.0001 | 0.0020 | 0.0028 | 2.259 to 2.295 | 0.0026 to 0.0030 |
| Si–Sn from 3.13 Å | 1 | 3.135 | 0.0000 | 0.0024 | 0.0054 | 3.135 to 3.135 | 0.0054 to 0.0054 |
| Si–Sn from 3.53 Å | 10 | 3.637 | 0.0051 | 0.0030 | 0.0093 | 3.534 to 3.762 | 0.0085 to 0.0100 |
| Sn–Se | 24 | 2.539 | 0.0001 | 0.0015 | 0.0032 | 2.525 to 2.569 | 0.0029 to 0.0036 |

The atoms' vibrations in F1-6, where β is the reduced partition function ratio for a nominal isotope one unit heavier than the element's mean mass
| Element | Kinetic energy at 300 K (meV) | Mean force constant (N/m) | 1000 ln β per mass unit at 300 K | At 600 K |
| --- | --- | --- | --- | --- |
| O | 60.21 | 341 | 48.76 | 14.28 |
| Si | 52.42 | 340 | 18.14 | 4.92 |
| Se | 40.98 | 142 | 1.07 | 0.27 |
| Sn | 40.97 | 211 | 0.71 | 0.18 |

Limits and warnings
The motion is harmonic, so the peaks are symmetric. These values have no error bar of their own.
No separate long-range electric term is added to the phonons, so the splitting of longitudinal from transverse optical modes is missing at Γ and rough near it.

Wall time and hardware
The phonons, the pair distributions and the neutron spectra together, in the learned potential, for F1-6 (45 atoms in the cell): 41 s on one H100 and 20 CPU cores, both shared with up to five other calculations.
